# A shear to the peak of the stress for F2-1: Y2Si3Se3F30

Its self-consistent runs. A gap that is reported also takes in k-points off these meshes
| Program | Functional | Cutoff (eV) | Cell | Å³/atom | k-points | Energy (eV) | Band edges on its mesh (eV) | Pressure (GPa) | Largest force (eV/Å) |
| --- | --- | --- | --- | --- | --- | --- | --- | --- | --- |
| Our DFT code | r2scan+rvv10 | 500 | Y2Si3Se3F30 | 14.144 | 18 | −50371.33419 | 0.4704 6.0280 | −0.055 | 0.0020 |
| Our DFT code | r2scan+rvv10 | 500 | Y2Si3Se3F30 | 14.286 | 18 | −50371.31894 | 0.3732 5.9149 | −0.386 | 0.0016 |
| Our DFT code | r2scan+rvv10 | 500 | Y2Si3Se3F30 | 14.286 | 18 | −50371.32630 | 0.3675 5.9384 | −0.237 | 0.0017 |
| Our DFT code | r2scan+rvv10 | 500 | Y2Si3Se3F30 | 14.286 | 18 | −50371.32915 | 0.3726 5.9335 | −0.179 | 0.0015 |
| Our DFT code | r2scan+rvv10 | 500 | Y2Si3Se3F30 | 14.144 | 18 | −50371.33081 | 0.4846 6.0313 | −0.099 | 0.0018 |
| Our DFT code | r2scan+rvv10 | 500 | Y2Si3Se3F30 | 14.144 | 18 | −50371.33414 | 0.4690 6.0331 | −0.053 | 0.0013 |
| Our DFT code | r2scan+rvv10 | 500 | Y2Si3Se3F30 | 14.100 | 18 | −50371.33466 | 0.5033 6.0604 | 0.002 | 0.0020 |
| Our DFT code | r2scan+rvv10 | 500 | Y2Si3Se3F30 | 13.966 | 18 | −50371.30533 | 0.5805 6.1518 | 0.212 | 0.0013 |
| Our DFT code | r2scan+rvv10 | 500 | Y2Si3Se3F30 | 14.132 | 18 | −50371.31033 | 0.4672 6.0434 | 0.016 | 0.0010 |
| Our DFT code | r2scan+rvv10 | 500 | Y2Si3Se3F30 | 14.165 | 18 | −50371.31059 | 0.4457 6.0209 | −0.008 | 0.0024 |
| Our DFT code | r2scan+rvv10 | 500 | Y2Si3Se3F30 | 14.160 | 18 | −50371.31060 | 0.4494 6.0245 | 0.002 | 0.0021 |
| Our DFT code | r2scan+rvv10 | 500 | Y2Si3Se3F30 | 14.239 | 18 | −50371.23895 | 0.4056 5.9933 | 0.167 | 0.0021 |
| Our DFT code | r2scan+rvv10 | 500 | Y2Si3Se3F30 | 14.403 | 18 | −50371.24655 | 0.3004 5.8793 | 0.041 | 0.0017 |
| Our DFT code | r2scan+rvv10 | 500 | Y2Si3Se3F30 | 14.441 | 18 | −50371.24701 | 0.2767 5.8512 | −0.002 | 0.0018 |
| Our DFT code | r2scan+rvv10 | 500 | Y2Si3Se3F30 | 14.723 | 18 | −50371.21150 | 0.1127 5.6434 | −0.121 | 0.0014 |
| Our DFT code | r2scan+rvv10 | 500 | Y2Si3Se3F30 | 14.653 | 18 | −50371.21483 | 0.1503 5.7029 | −0.050 | 0.0020 |
| Our DFT code | r2scan+rvv10 | 500 | Y2Si3Se3F30 | 14.627 | 18 | −50371.21558 | 0.1631 5.7254 | −0.010 | 0.0020 |
| Our DFT code | r2scan+rvv10 | 500 | Y2Si3Se3F30 | 14.608 | 18 | −50371.21685 | 0.1714 5.7363 | 0.013 | 0.0023 |
| Our DFT code | r2scan+rvv10 | 500 | Y2Si3Se3F30 | 14.571 | 18 | −50371.22081 | 0.1906 5.7541 | 0.066 | 0.0016 |
| Our DFT code | r2scan+rvv10 | 500 | Y2Si3Se3F30 | 14.543 | 18 | −50371.22160 | 0.2062 5.7670 | 0.107 | 0.0022 |
| Our DFT code | r2scan+rvv10 | 500 | Y2Si3Se3F30 | 14.567 | 18 | −50371.22319 | 0.1948 5.7516 | 0.052 | 0.0024 |
| Our DFT code | r2scan+rvv10 | 500 | Y2Si3Se3F30 | 14.581 | 18 | −50371.22386 | 0.1884 5.7383 | 0.012 | 0.0016 |
| Our DFT code | r2scan+rvv10 | 500 | Y2Si3Se3F30 | 14.584 | 18 | −50371.22389 | 0.1872 5.7349 | 0.001 | 0.0015 |
| Our DFT code | r2scan+rvv10 | 500 | Y2Si3Se3F30 | 14.301 | 18 | −50371.27937 | 0.3570 5.9363 | −0.017 | 0.0016 |
| Our DFT code | r2scan+rvv10 | 500 | Y2Si3Se3F30 | 14.274 | 18 | −50371.27969 | 0.3743 5.9549 | 0.001 | 0.0021 |
| Our DFT code | r2scan+rvv10 | 500 | Y2Si3Se3F30 | 14.582 | 18 | −50371.22445 | 0.1962 5.7604 | −0.029 | 0.0009 |
| Our DFT code | r2scan+rvv10 | 500 | Y2Si3Se3F30 | 14.595 | 18 | −50371.22553 | 0.1856 5.7504 | −0.037 | 0.0022 |
| Our DFT code | r2scan+rvv10 | 500 | Y2Si3Se3F30 | 14.599 | 18 | −50371.22948 | 0.1818 5.7371 | −0.031 | 0.0009 |
| Our DFT code | r2scan+rvv10 | 500 | Y2Si3Se3F30 | 14.602 | 18 | −50371.23135 | 0.1779 5.7240 | −0.013 | 0.0015 |
| Our DFT code | r2scan+rvv10 | 500 | Y2Si3Se3F30 | 14.575 | 18 | −50371.23220 | 0.1980 5.7425 | −0.015 | 0.0020 |
| Our DFT code | r2scan+rvv10 | 500 | Y2Si3Se3F30 | 14.555 | 18 | −50371.23232 | 0.2139 5.7539 | −0.003 | 0.0018 |
| Our DFT code | r2scan+rvv10 | 500 | Y2Si3Se3F30 | 14.552 | 18 | −50371.23233 | 0.2162 5.7565 | 0.002 | 0.0010 |
| Our DFT code | r2scan+rvv10 | 500 | Y2Si3Se3F30 | 14.217 | 18 | −50371.29614 | 0.4100 5.9889 | −0.006 | 0.0018 |
| Our DFT code | r2scan+rvv10 | 500 | Y2Si3Se3F30 | 14.210 | 18 | −50371.29616 | 0.4153 5.9945 | −0.001 | 0.0021 |
| Our DFT code | r2scan+rvv10 | 500 | Y2Si3Se3F30 | 14.358 | 18 | −50371.26254 | 0.3244 5.9030 | −0.003 | 0.0013 |
| Our DFT code | r2scan+rvv10 | 500 | Y2Si3Se3F30 | 14.352 | 18 | −50371.26263 | 0.3284 5.9072 | 0.001 | 0.0018 |
